# A search for the first reaction for S1: ZrBClO3

Its self-consistent runs, the preliminary ones and those for corrections included. Energies and band edges depend on the cutoff and k-points, and different programs and functionals share no zero
| Program | Functional | Cutoff (eV) | Cell | Å³/atom | k-points | Energy (eV) | Pressure (GPa) | Largest force (eV/Å) |
| --- | --- | --- | --- | --- | --- | --- | --- | --- |
| VASP | r2scan+rvv10 (spin) | 500 | Zr2Cl8 | 30.269 | 8 | −115.90054 |  | 0.0500 |
| VASP | r2scan+rvv10 | 600 | Zr2Cl8 | 27.317 | 7 | −116.04736 | −0.032 | 0.0088 |
| VASP | r2scan+rvv10 | 600 | Zr2Cl8 | 27.317 | 26 | −116.05313 | 0.021 | 0.0056 |
| VASP | r2scan+rvv10 (spin) | 500 | Zr4O8 | 11.830 | 14 | −189.12728 |  | 0.0606 |
| VASP | r2scan+rvv10 | 600 | Zr4O8 | 11.688 | 10 | −189.20289 | 0.127 | 0.0070 |
| VASP | r2scan+rvv10 | 600 | Zr4O8 | 11.688 | 50 | −189.20403 | 0.124 | 0.0074 |
| VASP | r2scan+rvv10 (spin) | 500 | Pt12B1 | 14.961 | 8 | −620.74475 |  | 0.2458 |
| VASP | r2scan+rvv10 | 600 | Pt12B1 | 14.795 | 9 | −620.82788 | 0.216 | 0.0234 |
| VASP | r2scan+rvv10 (spin) | 500 | Pt12B1 | 14.795 | 35 | −620.70612 |  | 0.0355 |
| VASP | r2scan+rvv10 | 500 | Pt12B1 | 14.795 | 35 | −620.70612 |  | 0.0392 |
| VASP | r2scan+rvv10 | 600 | Pt12B1 | 14.795 | 56 | −620.78031 | 0.370 | 0.0313 |
| VASP | r2scan+rvv10 (spin) | 500 | Zr6Cl24 | 29.831 | 4 | −347.73479 |  | 0.1043 |
| VASP | r2scan+rvv10 | 600 | Zr6Cl24 | 27.219 | 3 | −348.13516 | 0.001 | 0.0032 |
| VASP | r2scan+rvv10 | 600 | Zr6Cl24 | 27.219 | 12 | −348.14285 | 0.065 | 0.0046 |
| VASP | r2scan+rvv10 (spin) | 500 | Zr8O16 | 11.287 | 8 | −378.10978 |  | 0.0473 |
| VASP | r2scan+rvv10 | 600 | Zr8O16 | 11.224 | 8 | −378.23783 | 0.026 | 0.0039 |
| VASP | r2scan+rvv10 | 600 | Zr8O16 | 11.224 | 24 | −378.24085 | 0.035 | 0.0073 |
| VASP | r2scan+rvv10 (spin) | 500 | Zr1Pt8 | 15.766 | 9 | −437.61789 |  | 0.0956 |
| VASP | r2scan+rvv10 | 600 | Zr1Pt8 | 15.573 | 15 | −437.76058 | 0.102 | 0.0056 |
| VASP | r2scan+rvv10 (spin) | 500 | Zr1Pt8 | 15.573 | 26 | −437.63085 |  | 0.0554 |
| VASP | r2scan+rvv10 | 500 | Zr1Pt8 | 15.573 | 26 | −437.63085 |  | 0.0532 |
| VASP | r2scan+rvv10 | 600 | Zr1Pt8 | 15.573 | 42 | −437.71838 | 0.069 | 0.0653 |
